# The Hubbard U and Hund's J: Li4Fe2SnBr14, polymorph S27

The nominal charges in Li4Fe2SnBr14 are Li +1, Fe +3, Sn +4 and Br -1.

Size of each open shell's moment, and the gap on a 2×1×1 k-mesh, in polymorph S27 (VASP)
| Functional | Fe d, mean (μB) | Gap (eV) |
| --- | --- | --- |
| r²SCAN+U, U = 0 eV | 3.865 | 1.232 |
| r²SCAN+U, U = 2 eV | 3.974 | 1.806 |
| r²SCAN+U, U = 4 eV | 4.074 | 2.151 |
| r²SCAN+U, U = 6 eV | 4.173 | 2.385 |
| r²SCAN+U, U = 8 eV | 4.271 | 2.529 |
| r²SCAN+U, U = 10 eV | 4.367 | 2.548 |
| HSE06 | 3.995 | 2.490 |

U at which r²SCAN+U matches HSE06. The error is numerical only, from the spread among atoms and the printed digits. It leaves out the k-mesh, the runs' convergence, the straight-line interpolation, HSE06's own error and the choice of what to match
| Element | U by the moment (eV) | U by the gap (eV) |
| --- | --- | --- |
| Fe | 2.44 ± 0.02 | 7.5 |

Linear response of one atom's shell in r²SCAN (VASP)
| Atom | Atoms in the cell | Nearest image (Å) | Shift (eV) | Bare χ₀ (1/eV) | Screened χ (1/eV) | U from these (eV) | U from the energies (eV) |
| --- | --- | --- | --- | --- | --- | --- | --- |
| Fe (atom 9) | 42 | 6.51 | ±0.4 | 0.3300 | 0.0838 | 8.91 | 8.84 |
| Fe (atom 9) | 42 | 6.51 | ±0.2 | 0.3275 | 0.0845 | 8.78 | 8.83 |

U and Hund's J by linear response. U's error adds in quadrature the printed digits, counts against energies, the halved shift (by the energies) and any change of cell, and J's the digits, two ways of weighing the spins and any change of cell
| Atom | U (eV) | J (eV) |
| --- | --- | --- |
| Fe (atom 9) | 8.91 ± 0.07 | 0.99 ± 0.40 |

Size of each open shell's moment, and the gap on a 2×2×1 k-mesh, in state S90 of polymorph S90, on which the adopted U was fixed (VASP)
| Functional | Fe d, mean (μB) | Gap (eV) |
| --- | --- | --- |
| r²SCAN+U, U = 0 eV | 3.750 | 1.573 |
| r²SCAN+U, U = 2 eV | 3.885 | 2.005 |
| r²SCAN+U, U = 4 eV | 4.011 | 2.162 |
| r²SCAN+U, U = 6 eV | 4.131 | 2.213 |
| r²SCAN+U, U = 8 eV | 4.242 | 2.237 |
| r²SCAN+U, U = 10 eV | 4.346 | 2.253 |
| HSE06 | 3.899 | 2.782 |

U at which r²SCAN+U matches HSE06. The error is numerical only, from the spread among atoms and the printed digits. It leaves out the k-mesh, the runs' convergence, the straight-line interpolation, HSE06's own error and the choice of what to match
| Element | U by the moment (eV) | U by the gap (eV) |
| --- | --- | --- |
| Fe | 2.22 ± 0.02 | none |

U adopted for this crystal in VASP, from polymorph S90. Each other calculation states the U that it ran with
| Element | U (eV) | Fixed by |
| --- | --- | --- |
| Fe | 2.2 | HSE06's moment |

Limits and warnings
The open shells' moments start parallel. That need not be the lowest spin order, so gaps in another order or on another k-mesh will differ. There is no spin–orbit coupling, and the atoms are held where r²SCAN+rVV10 put them. The runs leave out rVV10. A U belongs to the projectors on which it acts, here those of VASP's Fe_sv_GW, and doesn't carry over to another code or another PAW file. Only the atoms named were shifted. Any other kind of site may answer differently, which the errors leave out. A matched U is a fit to HSE06, and the linear response's is a curvature of r²SCAN's energy, so the two need not agree, and neither's error covers their difference. The response is from one cell only, whose size is untested, for Fe (atom 9). The adopted U was fixed earlier, on state S90 of polymorph S90, and can differ from this state's.

Wall time and hardware
VASP, r²SCAN+U at U = 4 eV, begun from free atoms: 42 atoms, 2×1×1 k-mesh, 159 s with any restarts, on 60 CPU cores (Intel(R) Xeon(R) Processor)
VASP, r²SCAN+U, begun from another U's orbitals: 42 atoms, 2×1×1 k-mesh, 5 runs with a median of 92 s (88 to 126 s) with any restarts, on 60 CPU cores (Intel(R) Xeon(R) Processor)
VASP, HSE06, begun from r²SCAN+U's orbitals: 42 atoms, 2×1×1 k-mesh, 515 s with any restarts, on 32 CPU cores (Intel(R) Xeon(R) Processor)
VASP, r²SCAN's ground state, from free atoms: 42 atoms, 3×2×2 k-mesh, 899 s with any restarts, on 60 CPU cores (Intel(R) Xeon(R) Processor)
VASP, r²SCAN, with the density held, after shifting one atom's levels: 42 atoms, 3×2×2 k-mesh, 7 runs with a median of 171 s (144 to 184 s) with any restarts, on 60 CPU cores (Intel(R) Xeon(R) Processor)
VASP, r²SCAN, self-consistent, after shifting one atom's levels: 42 atoms, 3×2×2 k-mesh, 6 runs with a median of 341 s (308 to 398 s) with any restarts, on 60 CPU cores (Intel(R) Xeon(R) Processor)
